# A search for the first reaction for F1-34: BaSrMo3PbO9

Its self-consistent runs, the preliminary ones and those for corrections included. Energies and band edges depend on the cutoff and k-points, and different programs and functionals share no zero
| Program | Functional | Cutoff (eV) | Cell | Å³/atom | k-points | Energy (eV) | Pressure (GPa) | Largest force (eV/Å) |
| --- | --- | --- | --- | --- | --- | --- | --- | --- |
| VASP | r2scan+rvv10 (spin) | 500 | Ba2Mo2O8 | 16.756 | 8 | −187.63380 |  | 0.0390 |
| VASP | r2scan+rvv10 | 600 | Ba2Mo2O8 | 16.477 | 5 | −187.66086 | −0.050 | 0.0133 |
| VASP | r2scan+rvv10 | 600 | Ba2Mo2O8 | 16.477 | 24 | −187.66140 | −0.041 | 0.0127 |
| VASP | r2scan+rvv10 (spin) | 500 | Sr4Mo20O32 | 11.743 | 6 | −919.89858 |  | 0.4016 |
| VASP | r2scan+rvv10 | 600 | Sr4Mo20O32 | 11.549 | 6 | −920.15971 | 0.028 | 0.0379 |
| VASP | r2scan+rvv10 | 600 | Sr4Mo20O32 | 11.549 | 22 | −920.16149 | 0.002 | 0.0405 |
| VASP | r2scan+rvv10 (spin) | 500 | Sr4Mo20O32 | 11.549 | 9 | −920.11505 |  | 0.0566 |
| VASP | r2scan+rvv10 | 500 | Sr4Mo20O32 | 11.549 | 9 | −920.11506 |  | 0.0590 |
| VASP | r2scan+rvv10 | 600 | Sr4Mo20O32 | 11.549 | 14 | −920.16128 | 0.003 | 0.0406 |
| VASP | r2scan+rvv10 (spin) | 500 | Sr2Mo2O8 | 14.609 | 14 | −172.21588 |  | 0.2178 |
| VASP | r2scan+rvv10 | 600 | Sr2Mo2O8 | 14.387 | 8 | −172.25520 | 0.133 | 0.0395 |
| VASP | r2scan+rvv10 | 600 | Sr2Mo2O8 | 14.387 | 44 | −172.25638 | 0.126 | 0.0397 |
| VASP | r2scan+rvv10 | 600 | O1H2 | 650.000 | 1 | −15.06425 | −0.002 | 0.0013 |
| VASP | r2scan+rvv10 | 600 | O1H2 | 650.000 | 1 | −15.06426 | −0.002 | 0.0012 |
| VASP | r2scan+rvv10 (spin) | 500 | H24O12 | 7.553 | 6 | −189.25167 |  | 0.1471 |
| VASP | r2scan+rvv10 | 600 | H24O12 | 7.623 | 6 | −189.36404 | 0.038 | 0.0118 |
| VASP | r2scan+rvv10 | 600 | H24O12 | 7.623 | 16 | −189.36405 | −0.232 | 0.0119 |
| VASP | r2scan+rvv10 (spin) | 500 | H24O12 | 7.799 | 6 | −189.14530 |  | 0.1302 |
| VASP | r2scan+rvv10 | 600 | H24O12 | 7.701 | 6 | −189.29032 | 0.011 | 0.0062 |
| VASP | r2scan+rvv10 | 600 | H24O12 | 7.701 | 18 | −189.29003 | −0.193 | 0.0065 |
| VASP | r2scan+rvv10 (spin) | 500 | H8O4 | 6.227 | 12 | −63.04217 |  | 0.1829 |
| VASP | r2scan+rvv10 | 600 | H8O4 | 6.064 | 12 | −63.09340 | 0.126 | 0.0226 |
| VASP | r2scan+rvv10 | 600 | H8O4 | 6.064 | 40 | −63.09294 | −0.169 | 0.0225 |
| VASP | r2scan+rvv10 (spin) | 500 | Mo4O8 | 10.994 | 15 | −178.68753 |  | 0.0828 |
| VASP | r2scan+rvv10 | 600 | Mo4O8 | 10.892 | 26 | −178.70327 | 0.085 | 0.0277 |
| VASP | r2scan+rvv10 (spin) | 500 | Mo4O8 | 10.892 | 33 | −178.69030 |  | 0.0946 |
| VASP | r2scan+rvv10 | 500 | Mo4O8 | 10.892 | 33 | −178.69030 |  | 0.0956 |
| VASP | r2scan+rvv10 (spin) | 500 | Mo4O8 | 10.892 | 33 | −178.69028 |  | 0.0954 |
| VASP | r2scan+rvv10 (spin) | 500 | Mo4O8 | 10.892 | 33 | −178.69031 |  | 0.0968 |
| VASP | r2scan+rvv10 | 600 | Mo4O8 | 10.892 | 108 | −178.70754 | 0.077 | 0.1008 |
| VASP | r2scan+rvv10 (spin) | 500 | Ba4H32O20 | 8.998 | 6 | −413.04293 |  | 0.2040 |
| VASP | r2scan+rvv10 | 600 | Ba4H32O20 | 8.838 | 5 | −413.21013 | −0.006 | 0.0292 |
| VASP | r2scan+rvv10 | 600 | Ba4H32O20 | 8.838 | 16 | −413.21108 | −0.184 | 0.0287 |
| VASP | r2scan+rvv10 (spin) | 500 | Mo12O22 | 12.346 | 7 | −510.51735 |  | 1.0057 |
| VASP | r2scan+rvv10 (spin) | 600 | Mo12O22 | 11.455 | 13 | −512.69135 | −0.030 | 0.0371 |
| VASP | r2scan+rvv10 | 500 | Mo12O22 | 11.455 | 22 | −506.36203 |  | 1.1488 |
| VASP | r2scan+rvv10 (spin) | 500 | Mo12O22 | 11.455 | 22 | −512.64860 |  | 0.0989 |
| VASP | r2scan+rvv10 (spin) | 500 | Mo12O22 | 11.455 | 22 | −511.88184 |  | 0.7077 |
| VASP | r2scan+rvv10 (spin) | 500 | Mo12O22 | 11.455 | 22 | −511.59406 |  | 0.5729 |
| VASP | r2scan+rvv10 (spin) | 500 | Mo12O22 | 11.455 | 22 | −511.91497 |  | 0.7307 |
| VASP | r2scan+rvv10 (spin) | 500 | Mo12O22 | 11.455 | 22 | −511.82545 |  | 0.6757 |
| VASP | r2scan+rvv10 (spin) | 500 | Mo12O22 | 11.455 | 22 | −512.52246 |  | 0.6668 |
| VASP | r2scan+rvv10 (spin) | 500 | Mo12O22 | 11.455 | 22 | −512.06216 |  | 0.6478 |
| VASP | r2scan+rvv10 (spin) | 500 | Mo12O22 | 11.455 | 22 | −512.96386 |  | 0.8147 |
| VASP | r2scan+rvv10 (spin) | 500 | Mo12O22 | 11.455 | 22 | −512.96794 |  | 0.7146 |
| VASP | r2scan+rvv10 (spin) | 600 | Mo12O22 | 11.283 | 13 | −513.31164 | 0.012 | 0.0233 |
| VASP | r2scan+rvv10 (spin) | 600 | Mo12O22 | 11.397 | 13 | −513.12368 | 0.012 | 0.0288 |
| VASP | r2scan+rvv10 (spin) | 600 | Mo12O22 | 11.283 | 71 | −513.31933 | −0.007 | 0.0254 |
| VASP | r2scan+rvv10 (spin) | 600 | Mo12O22 | 11.397 | 71 | −513.12433 | 0.007 | 0.0501 |
| VASP | r2scan+rvv10 (spin) | 500 | Mo12O22 | 11.283 | 22 | −513.27529 |  | 0.0436 |
| VASP | r2scan+rvv10 (spin) | 500 | Mo12O22 | 11.283 | 22 | −512.62215 |  | 0.7737 |
| VASP | r2scan+rvv10 (spin) | 500 | Mo12O22 | 11.283 | 22 | −512.33707 |  | 0.9847 |
| VASP | r2scan+rvv10 (spin) | 500 | Mo12O22 | 11.283 | 22 | −512.79999 |  | 0.6865 |
| VASP | r2scan+rvv10 (spin) | 500 | Mo12O22 | 11.283 | 22 | −512.51408 |  | 0.4205 |
| VASP | r2scan+rvv10 (spin) | 500 | Mo12O22 | 11.283 | 22 | −513.27531 |  | 0.0476 |
| VASP | r2scan+rvv10 (spin) | 500 | Mo12O22 | 11.283 | 22 | −513.05680 |  | 0.8128 |
| VASP | r2scan+rvv10 (spin) | 500 | Mo12O22 | 11.283 | 22 | −513.00641 |  | 0.9177 |
| VASP | r2scan+rvv10 (spin) | 600 | Mo12O22 | 10.891 | 13 | −515.76477 | 0.045 | 0.0191 |
| VASP | r2scan+rvv10 (spin) | 600 | Mo12O22 | 10.892 | 13 | −515.76494 | 0.054 | 0.0082 |
| VASP | r2scan+rvv10 (spin) | 600 | Mo12O22 | 10.892 | 71 | −515.76009 | 0.015 | 0.0421 |
| VASP | r2scan+rvv10 (spin) | 500 | Ba3Sr1Mo4O16 | 16.220 | 10 | −367.44227 |  | 0.1132 |
| VASP | r2scan+rvv10 | 600 | Ba3Sr1Mo4O16 | 15.952 | 7 | −367.50173 | −0.049 | 0.0254 |
| VASP | r2scan+rvv10 | 600 | Ba3Sr1Mo4O16 | 15.952 | 36 | −367.50181 | −0.061 | 0.0257 |
